# A search for the whole electrode reaction for S370: Hg3Bi5Cl28

Its self-consistent runs, the preliminary ones and those for corrections included. Energies and band edges depend on the cutoff and k-points, and different programs and functionals share no zero
| Program | Functional | Cutoff (eV) | Cell | Å³/atom | k-points | Energy (eV) | Pressure (GPa) | Largest force (eV/Å) |
| --- | --- | --- | --- | --- | --- | --- | --- | --- |
| VASP | r2scan+rvv10 (spin) | 500 | Cl4 | 29.159 | 15 | −23.65406 |  | 0.0891 |
| VASP | r2scan+rvv10 | 600 | Cl4 | 25.712 | 12 | −23.71812 | 0.001 | 0.0038 |
| VASP | r2scan+rvv10 | 600 | Cl4 | 25.576 | 12 | −23.72197 | 0.000 | 0.0074 |
| VASP | r2scan+rvv10 | 600 | Cl4 | 25.576 | 42 | −23.72262 | 0.094 | 0.0053 |
| VASP | r2scan+rvv10 (spin) | 500 | Bi2Cl6 | 27.472 | 11 | −159.80792 |  | 0.0379 |
| VASP | r2scan+rvv10 | 600 | Bi2Cl6 | 25.738 | 8 | −159.85771 | 0.055 | 0.0153 |
| VASP | r2scan+rvv10 | 600 | Bi2Cl6 | 25.738 | 28 | −159.86136 | 0.116 | 0.0211 |
| VASP | r2scan+rvv10 (spin) | 500 | Hg4Cl8 | 28.817 | 8 | −250.47770 |  | 0.0342 |
| VASP | r2scan+rvv10 | 600 | Hg4Cl8 | 26.480 | 6 | −250.61967 | 0.037 | 0.0074 |
| VASP | r2scan+rvv10 | 600 | Hg4Cl8 | 26.524 | 6 | −250.61997 | 0.015 | 0.0015 |
| VASP | r2scan+rvv10 | 600 | Hg4Cl8 | 26.524 | 22 | −250.64598 | 0.061 | 0.0121 |
| VASP | r2scan+rvv10 (spin) | 500 | Li1Cl1 | 16.998 | 10 | −14.03082 |  | 0.0000 |
| VASP | r2scan+rvv10 | 600 | Li1Cl1 | 16.451 | 10 | −14.03993 | −0.006 | 0.0000 |
| VASP | r2scan+rvv10 | 600 | Li1Cl1 | 16.451 | 35 | −14.04104 | 0.012 | 0.0000 |
| VASP | r2scan+rvv10 (spin) | 500 | Bi2 | 36.855 | 13 | −115.77432 |  | 0.1963 |
| VASP | r2scan+rvv10 | 600 | Bi2 | 35.870 | 13 | −115.79548 | −0.057 | 0.0144 |
| VASP | r2scan+rvv10 | 600 | Bi2 | 35.870 | 40 | −115.74616 | 0.087 | 0.2040 |
| VASP | r2scan+rvv10 | 600 | Bi2 | 35.503 | 40 | −115.75106 | −0.001 | 0.0006 |
| VASP | r2scan+rvv10 (spin) | 500 | Hg1 | 26.657 | 30 | −48.68720 |  | 0.0000 |
| VASP | r2scan+rvv10 | 600 | Hg1 | 25.034 | 75 | −48.69914 | −0.047 | 0.0000 |
| VASP | r2scan+rvv10 (spin) | 500 | Hg1 | 25.034 | 163 | −48.68258 |  | 0.0000 |
| VASP | r2scan+rvv10 | 500 | Hg1 | 25.034 | 163 | −48.68258 |  | 0.0000 |
| VASP | r2scan+rvv10 | 600 | Hg1 | 25.034 | 405 | −48.68911 | 0.168 | 0.0000 |
